# A search under pressure: Er3Al4O4F13

DFT here is VASP in r²SCAN+rVV10.

P1 at 20 GPa, as DFT relaxed it:
P1; a 6.614, b 6.770, c 10.084, α 88.8, β 79.0, γ 82.8
Er 0.511 0.752 0.682
Er 0.418 0.796 0.056
Er 0.544 0.257 0.879
Er 0.086 0.251 0.676
Er 0.992 0.280 0.059
Er 0.950 0.763 0.877
Al 0.539 0.539 0.378
Al 0.466 0.924 0.391
Al 0.637 0.184 0.573
Al 0.374 0.279 0.171
Al 0.039 0.049 0.363
Al 0.961 0.431 0.387
Al 0.108 0.699 0.572
Al 0.851 0.768 0.173
O 0.344 0.114 0.044
O 0.607 0.954 0.516
O 0.367 0.714 0.491
O 0.606 0.744 0.270
O 0.875 0.583 0.047
O 0.095 0.464 0.515
O 0.875 0.218 0.477
O 0.116 0.258 0.259
F 0.715 0.929 0.065
F 0.476 0.330 0.479
F 0.237 0.085 0.466
F 0.780 0.117 0.706
F 0.272 0.833 0.863
F 0.634 0.309 0.072
F 0.508 0.124 0.276
F 0.534 0.579 0.892
F 0.408 0.125 0.706
F 0.254 0.888 0.271
F 0.618 0.906 0.860
F 0.124 0.919 0.671
F 0.865 0.002 0.260
F 0.275 0.485 0.070
F 0.984 0.844 0.463
F 0.731 0.582 0.476
F 0.201 0.582 0.716
F 0.864 0.420 0.821
F 0.079 0.856 0.074
F 0.007 0.633 0.276
F 0.945 0.088 0.897
F 0.848 0.716 0.681
F 0.756 0.388 0.279
F 0.207 0.333 0.871
F 0.577 0.419 0.677
F 0.375 0.488 0.274
Er has 6 to 10 O/F at 2.10–2.53 Å; Al has 5 or 6 O/F at 1.71–1.94 Å.

VASP's OSZICAR for P1 at 20 GPa, and the stress from its OUTCAR, to which the script adds a correction for the finite basis (the Pulay stress):
       N       E                     dE             d eps       ncg     rms          rms(c)
DAV:   1    -0.561302286211E+03   -0.56130E+03   -0.99881E+00 20432   0.191E+01    0.510E+00
DAV:   2    -0.561249752994E+03    0.52533E-01   -0.97966E-01 20488   0.618E+00    0.373E+00
DAV:   3    -0.561239984831E+03    0.97682E-02   -0.35211E-01 20592   0.354E+00    0.180E+00
DAV:   4    -0.561230745472E+03    0.92394E-02   -0.78479E-02 20816   0.218E+00    0.108E+00
DAV:   5    -0.561230260505E+03    0.48497E-03   -0.62459E-03 21096   0.432E-01    0.308E-01
DAV:   6    -0.561230277743E+03   -0.17238E-04   -0.62601E-04 21440   0.158E-01    0.204E-01
DAV:   7    -0.561230200513E+03    0.77230E-04   -0.33967E-05 10616   0.475E-02    0.656E-02
DAV:   8    -0.561230214801E+03   -0.14288E-04   -0.17162E-04 17472   0.924E-02    0.691E-02
DAV:   9    -0.561230208585E+03    0.62155E-05   -0.92432E-06  9184   0.309E-02
   1 F= -.56123021E+03 E0= -.56123021E+03  d E =-.849627E-22
  in kB     195.49890   195.59151   195.61079     0.13715     0.18973    -0.13490
  external pressure =      195.57 kB  Pullay stress =        0.00 kB

P2 at 20 GPa, as DFT relaxed it:
P1; a 6.640, b 6.732, c 10.169, α 89.9, β 78.4, γ 82.9
Er 0.560 0.775 0.665
Er 0.487 0.733 0.054
Er 0.429 0.282 0.868
Er 0.000 0.272 0.666
Er 0.861 0.310 0.037
Er 0.021 0.773 0.867
Al 0.527 0.560 0.355
Al 0.448 0.945 0.375
Al 0.594 0.215 0.562
Al 0.337 0.286 0.164
Al 0.027 0.052 0.367
Al 0.954 0.438 0.379
Al 0.119 0.705 0.560
Al 0.861 0.793 0.161
O 0.536 0.385 0.051
O 0.582 0.979 0.503
O 0.361 0.734 0.467
O 0.605 0.765 0.251
O 0.828 0.630 0.032
O 0.093 0.472 0.503
O 0.853 0.230 0.481
O 0.100 0.254 0.264
F 0.759 0.995 0.061
F 0.472 0.355 0.451
F 0.218 0.095 0.465
F 0.681 0.095 0.707
F 0.389 0.611 0.882
F 0.344 0.519 0.257
F 0.493 0.143 0.261
F 0.751 0.364 0.840
F 0.342 0.955 0.813
F 0.245 0.897 0.266
F 0.672 0.836 0.868
F 0.060 0.940 0.664
F 0.861 0.002 0.264
F 0.332 0.234 0.668
F 0.963 0.844 0.465
F 0.723 0.598 0.456
F 0.256 0.640 0.691
F 0.094 0.425 0.842
F 0.119 0.822 0.059
F 0.993 0.633 0.261
F 0.002 0.096 0.879
F 0.884 0.654 0.690
F 0.373 0.071 0.044
F 0.741 0.396 0.259
F 0.176 0.397 0.049
F 0.596 0.439 0.661
Er has 8 or 10 O/F at 2.13–2.57 Å; Al has 5 or 6 O/F at 1.71–1.96 Å.

VASP's OSZICAR for P2 at 20 GPa, and the stress from its OUTCAR, to which the script adds a correction for the finite basis (the Pulay stress):
       N       E                     dE             d eps       ncg     rms          rms(c)
DAV:   1    -0.561467257147E+03   -0.56147E+03   -0.10058E+01 20392   0.191E+01    0.506E+00
DAV:   2    -0.561415980694E+03    0.51276E-01   -0.98145E-01 20456   0.614E+00    0.370E+00
DAV:   3    -0.561406516836E+03    0.94639E-02   -0.35913E-01 20728   0.356E+00    0.180E+00
DAV:   4    -0.561396904007E+03    0.96128E-02   -0.80600E-02 20784   0.219E+00    0.106E+00
DAV:   5    -0.561396495644E+03    0.40836E-03   -0.63517E-03 21032   0.443E-01    0.301E-01
DAV:   6    -0.561396490465E+03    0.51782E-05   -0.74369E-04 21568   0.165E-01    0.184E-01
DAV:   7    -0.561396445896E+03    0.44570E-04   -0.36756E-05 10856   0.431E-02    0.659E-02
DAV:   8    -0.561396445745E+03    0.15094E-06   -0.13373E-04 16776   0.841E-02
   1 F= -.56139645E+03 E0= -.56139645E+03  d E =-.718159E-23
  in kB     195.23862   195.22516   195.32909    -0.07338     0.02046     0.08461
  external pressure =      195.26 kB  Pullay stress =        0.00 kB

P3 at 20 GPa, as DFT relaxed it:
P1; a 6.600, b 6.713, c 10.236, α 90.2, β 102.3, γ 95.9
Er 0.509 0.213 0.322
Er 0.408 0.196 0.945
Er 0.544 0.735 0.127
Er 0.116 0.772 0.306
Er 0.995 0.740 0.942
Er 0.936 0.274 0.119
Al 0.531 0.458 0.619
Al 0.459 0.070 0.612
Al 0.627 0.806 0.418
Al 0.376 0.718 0.831
Al 0.028 0.948 0.633
Al 0.942 0.568 0.627
Al 0.102 0.295 0.426
Al 0.849 0.234 0.826
O 0.339 0.878 0.961
O 0.606 0.033 0.495
O 0.358 0.279 0.510
O 0.418 0.880 0.284
O 0.598 0.258 0.731
O 0.898 0.433 0.944
O 0.863 0.767 0.526
O 0.110 0.744 0.744
F 0.719 0.087 0.938
F 0.461 0.657 0.508
F 0.225 0.907 0.528
F 0.800 0.879 0.303
F 0.275 0.234 0.132
F 0.643 0.708 0.930
F 0.499 0.875 0.727
F 0.589 0.409 0.087
F 0.246 0.109 0.724
F 0.623 0.082 0.141
F 0.132 0.101 0.318
F 0.854 0.002 0.733
F 0.298 0.505 0.923
F 0.977 0.150 0.528
F 0.728 0.409 0.527
F 0.189 0.449 0.304
F 0.090 0.524 0.505
F 0.876 0.601 0.172
F 0.073 0.127 0.922
F 0.005 0.360 0.723
F 0.980 0.934 0.111
F 0.846 0.301 0.321
F 0.744 0.613 0.721
F 0.208 0.635 0.118
F 0.582 0.559 0.315
F 0.362 0.523 0.713
Er has 6 to 9 O/F at 2.07–2.45 Å; Al has 5 or 6 O/F at 1.71–1.92 Å.

VASP's OSZICAR for P3 at 20 GPa, and the stress from its OUTCAR, to which the script adds a correction for the finite basis (the Pulay stress):
       N       E                     dE             d eps       ncg     rms          rms(c)
DAV:   1    -0.561276815150E+03   -0.56128E+03   -0.98979E+00 20456   0.192E+01    0.506E+00
DAV:   2    -0.561227549060E+03    0.49266E-01   -0.99079E-01 20536   0.621E+00    0.371E+00
DAV:   3    -0.561216582020E+03    0.10967E-01   -0.34361E-01 20536   0.355E+00    0.178E+00
DAV:   4    -0.561208216455E+03    0.83656E-02   -0.75284E-02 21000   0.211E+00    0.106E+00
DAV:   5    -0.561207706422E+03    0.51003E-03   -0.58695E-03 21056   0.417E-01    0.294E-01
DAV:   6    -0.561207732052E+03   -0.25631E-04   -0.66682E-04 21312   0.202E-01    0.207E-01
DAV:   7    -0.561207625707E+03    0.10635E-03   -0.89918E-05 14184   0.544E-02    0.499E-02
DAV:   8    -0.561207654385E+03   -0.28678E-04   -0.28699E-05 10032   0.618E-02    0.672E-02
DAV:   9    -0.561207627541E+03    0.26844E-04   -0.27006E-05  9552   0.533E-02    0.558E-03
DAV:  10    -0.561207626250E+03    0.12905E-05   -0.18278E-05  8792   0.446E-02
   1 F= -.56120763E+03 E0= -.56120763E+03  d E =-.167833E-24
  in kB     197.43482   197.47169   198.09762     0.23899     0.03458    -0.24530
  external pressure =      197.67 kB  Pullay stress =        0.00 kB

S1 at 20 GPa, as DFT relaxed it:
P1; a 4.427, b 6.910, c 7.929, α 81.6, β 74.8, γ 88.9
Er 0.245 0.370 0.571
Er 0.688 0.809 0.171
Er 0.355 0.864 0.627
Al 0.705 0.490 0.872
Al 0.976 0.101 0.365
Al 0.194 0.127 0.954
Al 0.106 0.460 0.138
O 0.342 0.368 0.960
O 0.123 0.342 0.338
O 0.929 0.088 0.159
O 0.763 0.525 0.081
F 0.329 0.969 0.342
F 0.189 0.698 0.165
F 0.416 0.640 0.428
F 0.048 0.900 0.900
F 0.995 0.075 0.598
F 0.703 0.465 0.638
F 0.431 0.131 0.735
F 0.580 0.732 0.822
F 0.094 0.600 0.743
F 0.816 0.847 0.448
F 0.504 0.006 0.008
F 0.594 0.185 0.442
F 0.917 0.264 0.845
Er has 8 or 9 O/F at 2.04–2.46 Å; Al has 4 or 6 O/F at 1.69–1.89 Å.

VASP's OSZICAR for S1 at 20 GPa, and the stress from its OUTCAR, to which the script adds a correction for the finite basis (the Pulay stress):
       N       E                     dE             d eps       ncg     rms          rms(c)
DAV:   1    -0.281151235234E+03   -0.28115E+03   -0.40011E+00 14720   0.183E+01    0.347E+00
DAV:   2    -0.281135047684E+03    0.16188E-01   -0.38590E-01 15200   0.452E+00    0.290E+00
DAV:   3    -0.281129820701E+03    0.52270E-02   -0.10012E-01 16032   0.252E+00    0.165E+00
DAV:   4    -0.281128508184E+03    0.13125E-02   -0.20377E-02 15248   0.132E+00    0.626E-01
DAV:   5    -0.281127870156E+03    0.63803E-03   -0.17638E-03 15232   0.308E-01    0.142E-01
DAV:   6    -0.281127847390E+03    0.22765E-04   -0.52430E-04 16048   0.185E-01    0.803E-02
DAV:   7    -0.281127832123E+03    0.15268E-04   -0.22319E-05  9296   0.492E-02    0.104E-02
DAV:   8    -0.281127832415E+03   -0.29296E-06   -0.36594E-06  6920   0.385E-02
   1 F= -.28112783E+03 E0= -.28112783E+03  d E =-.838787E-26
  in kB     198.50905   197.81224   198.68870     0.01801     0.09287    -0.03860
  external pressure =      198.34 kB  Pullay stress =        0.00 kB

AlF3 at 20 GPa, as DFT relaxed it:
R-3c; a 4.362, b 4.362, c 12.297, α 90.0, β 90.0, γ 120.0
Al 6b 0.667 0.333 0.333
F 18e 0.657 0.000 0.250
Al has 6 F at 1.76 Å.

VASP's OSZICAR for AlF3 at 20 GPa, and the stress from its OUTCAR, to which the script adds a correction for the finite basis (the Pulay stress):
       N       E                     dE             d eps       ncg     rms          rms(c)
DAV:   1    -0.607862023630E+02   -0.60786E+02   -0.87046E-01 13312   0.107E+01    0.133E+00
DAV:   2    -0.607780303843E+02    0.81720E-02   -0.48655E-02 16296   0.244E+00    0.161E+00
DAV:   3    -0.607771850391E+02    0.84535E-03   -0.33740E-03 16220   0.560E-01    0.111E+00
DAV:   4    -0.607773581075E+02   -0.17307E-03   -0.72284E-04 16248   0.353E-01    0.318E-01
DAV:   5    -0.607773345686E+02    0.23539E-04   -0.24733E-04 16368   0.132E-01    0.489E-02
DAV:   6    -0.607773390267E+02   -0.44581E-05   -0.13621E-05 13944   0.438E-02    0.169E-02
DAV:   7    -0.607773399049E+02   -0.87818E-06   -0.61985E-07  8416   0.913E-03
   1 F= -.60777340E+02 E0= -.60777340E+02  d E =-.163731E-12
  in kB     195.33297   195.33297   196.32558     0.00000     0.00000    -0.00000
  external pressure =      195.66 kB  Pullay stress =        0.00 kB

Al2O3 at 20 GPa, as DFT relaxed it:
R-3c; a 4.648, b 4.648, c 12.659, α 90.0, β 90.0, γ 120.0
Al 12c 0.000 0.000 0.148
O 18e 0.693 0.000 0.250
Al has 6 O at 1.81–1.92 Å.

VASP's OSZICAR for Al2O3 at 20 GPa, and the stress from its OUTCAR, to which the script adds a correction for the finite basis (the Pulay stress):
       N       E                     dE             d eps       ncg     rms          rms(c)
DAV:   1    -0.948026099659E+02   -0.94803E+02   -0.14872E+00  3368   0.106E+01    0.219E+00
DAV:   2    -0.947850867109E+02    0.17523E-01   -0.98655E-02  4336   0.321E+00    0.227E+00
DAV:   3    -0.947830708881E+02    0.20158E-02   -0.16499E-02  4320   0.949E-01    0.130E+00
DAV:   4    -0.947836467946E+02   -0.57591E-03   -0.31534E-03  4144   0.736E-01    0.537E-01
DAV:   5    -0.947831119915E+02    0.53480E-03   -0.10837E-03  4248   0.258E-01    0.639E-02
DAV:   6    -0.947831018213E+02    0.10170E-04   -0.13097E-04  4328   0.105E-01    0.511E-02
DAV:   7    -0.947830870679E+02    0.14753E-04   -0.16442E-06  2528   0.160E-02    0.941E-03
DAV:   8    -0.947830849426E+02    0.21253E-05   -0.62666E-07  2056   0.733E-03
   1 F= -.94783085E+02 E0= -.94783085E+02  d E =-.346906E-28
  in kB     197.47522   197.47522   197.17271    -0.00000    -0.00000     0.00000
  external pressure =      197.37 kB  Pullay stress =        0.00 kB
